# The study of self-trapping for F1-1: Sc2SnI8

Its other runs
| Program | Run | Functional | Cutoff or basis | Atoms | k-mesh | Energy (eV) | Levels round the gap (eV) |
| --- | --- | --- | --- | --- | --- | --- | --- |
| VASP | supercell | pbesol | 300 eV | 66 | one point | −257.62113 | 2.240 2.456 4.191 4.220 |
| VASP | supercell | r2scan+rvv10 | 330 eV | 66 | one point | −1525.67635 | 2.334 2.556 4.497 4.521 |
| VASP | neutral supercell distorted for a carrier | pbesol | 300 eV | 66 | one point | −257.44247 | 2.390 2.663 4.137 4.164 |
| VASP | neutral supercell distorted for a carrier | pbesol | 300 eV | 66 | one point | −257.35598 | 2.397 2.748 4.141 4.166 |
| VASP | neutral supercell distorted for a carrier | pbesol | 300 eV | 66 | one point | −257.51381 | 2.320 2.526 4.140 4.163 |
| VASP | neutral supercell distorted for a carrier | pbesol | 300 eV | 66 | one point | −257.52368 | 2.329 2.539 4.143 4.169 |
| VASP | neutral supercell distorted for a carrier | pbesol | 300 eV | 66 | one point | −256.87455 | 2.425 2.787 4.188 4.199 |
| VASP | neutral supercell distorted for a carrier | pbesol | 300 eV | 66 | one point | −257.42000 | 2.397 2.686 4.141 4.166 |
| VASP | neutral supercell distorted for a carrier | r2scan+rvv10 | 330 eV | 66 | one point | −1525.48205 | 2.493 2.795 4.449 4.470 |
| VASP | supercell | pbesol | 300 eV | 66 | one point | −257.62070 | 2.250 2.462 4.185 4.213 |
| VASP | neutral supercell distorted for a carrier | pbesol | 300 eV | 66 | one point | −257.47902 | 2.437 2.598 4.142 4.167 |
| VASP | neutral supercell distorted for a carrier | pbesol | 300 eV | 66 | one point | −257.48012 | 2.436 2.595 4.142 4.167 |
| VASP | neutral supercell distorted for a carrier | r2scan+rvv10 | 330 eV | 66 | one point | −1525.56575 | 2.504 2.686 4.451 4.472 |
